# Searches of neighbouring compositions: YScAl16Hg2O28

DFT here is VASP in r²SCAN+rVV10. “The potential” is a learned interatomic potential.

Al2Hg2O5, as DFT relaxed it:
C2/c; a 20.341, b 3.682, c 5.756, α 90.0, β 90.4, γ 90.0
Al 8f 0.291 0.503 0.626
Hg 8f 0.425 0.837 0.333
O 4e 0.000 0.321 0.750
O 8f 0.149 0.985 0.122
O 8f 0.274 0.998 0.125
Al has 6 O at 1.87–1.95 Å; Hg has 2 O at 2.01–2.04 Å.

The relaxation of Al2Hg2O5 on the coarser k-mesh, printed by the script:
step   energy/eV  volume/Å³  force/(eV/Å)  pressure/GPa  cycles
   1  -316.52119    213.666        0.2883          1.38      10
   2  -316.53761    215.692        0.0655         0.208      11
   3  -316.54051    215.503        0.0275        -0.119      11
   4  -316.54124    215.555        0.0064             0      12

VASP's OSZICAR for Al2Hg2O5, on the final 6×4×3 k-mesh:
       N       E                     dE             d eps       ncg     rms          rms(c)
DAV:   1    -0.316604884281E+03   -0.31660E+03   -0.40998E+00  9392   0.163E+01    0.396E+00
DAV:   2    -0.316546056809E+03    0.58827E-01   -0.28946E-01 10560   0.614E+00    0.272E+00
DAV:   3    -0.316542077383E+03    0.39794E-02   -0.51561E-02 10008   0.176E+00    0.176E+00
DAV:   4    -0.316542394751E+03   -0.31737E-03   -0.94875E-03  9992   0.687E-01    0.209E-01
DAV:   5    -0.316542334598E+03    0.60153E-04   -0.14278E-03 10008   0.441E-01    0.110E-01
DAV:   6    -0.316542405905E+03   -0.71307E-04   -0.31817E-04  9280   0.159E-01    0.401E-02
DAV:   7    -0.316542429678E+03   -0.23773E-04   -0.32205E-05  8024   0.556E-02    0.205E-02
DAV:   8    -0.316542445671E+03   -0.15993E-04   -0.84378E-06  5056   0.214E-02    0.894E-03
DAV:   9    -0.316542442098E+03    0.35731E-05   -0.41946E-06  4488   0.266E-02
   1 F= -.31654244E+03 E0= -.31654244E+03  d E =-.396819E-45

Sc2HgO4, as DFT relaxed it:
P21/c; a 8.050, b 4.002, c 6.446, α 90.0, β 101.5, γ 90.0
Sc 4e 0.122 0.250 0.155
Hg 2b 0.500 0.500 0.500
O 4e 0.056 0.750 0.139
O 4e 0.705 0.720 0.051
Sc has 6 O at 2.07–2.14 Å; Hg has 2 O at 1.97 Å.

The relaxation of Sc2HgO4 on the coarser k-mesh, printed by the script:
step   energy/eV  volume/Å³  force/(eV/Å)  pressure/GPa  cycles
   1  -238.53879    203.773        0.1967         0.319      11
   2  -238.52113    199.718         0.185         1.441      12
   3  -238.54435    203.513        0.0164        -0.083      12

VASP's OSZICAR for Sc2HgO4, on the final 6×4×3 k-mesh:
       N       E                     dE             d eps       ncg     rms          rms(c)
DAV:   1    -0.238647647807E+03   -0.23865E+03   -0.34514E+00  7776   0.182E+01    0.279E+00
DAV:   2    -0.238544423929E+03    0.10322E+00   -0.48471E-01  8952   0.865E+00    0.129E+00
DAV:   3    -0.238545850599E+03   -0.14267E-02   -0.99815E-02  9392   0.244E+00    0.735E-01
DAV:   4    -0.238553665485E+03   -0.78149E-02   -0.88420E-02  8904   0.224E+00    0.651E-01
DAV:   5    -0.238544500817E+03    0.91647E-02   -0.27033E-02  9104   0.138E+00    0.207E-01
DAV:   6    -0.238544630393E+03   -0.12958E-03   -0.47528E-03  9112   0.486E-01    0.847E-02
DAV:   7    -0.238544668023E+03   -0.37630E-04   -0.66859E-04  8344   0.180E-01    0.369E-02
DAV:   8    -0.238544673044E+03   -0.50208E-05   -0.74916E-05  6712   0.913E-02    0.182E-02
DAV:   9    -0.238544672230E+03    0.81408E-06   -0.46524E-06  4408   0.315E-02
   1 F= -.23854467E+03 E0= -.23854467E+03  d E =-.691446E-19

Al4Hg3O8, as DFT relaxed it:
C2/m; a 32.362, b 2.896, c 3.664, α 90.0, β 96.1, γ 90.0
Al 4i 0.136 0.500 0.495
Al 4i 0.084 0.000 0.946
Hg 2d 0.000 0.500 0.500
Hg 4i 0.282 0.500 0.872
O 4i 0.174 0.000 0.533
O 4i 0.125 0.500 0.985
O 4i 0.454 0.000 0.085
O 4i 0.406 0.500 0.544
Al has 6 O at 1.86–1.97 Å; Hg has 2 O at 2.02–2.47 Å.

The relaxation of Al4Hg3O8 on the coarser k-mesh, printed by the script:
step   energy/eV  volume/Å³  force/(eV/Å)  pressure/GPa  cycles
   1  -254.41161    169.886        0.3572          1.74      10
   2  -254.44139    171.509         0.103         0.071      11
   3  -254.44462    171.457         0.031        -0.166      12
   4  -254.44701    171.257        0.0481        -0.189      13
   5  -254.44883    170.802        0.0437         -0.01      11
   6  -254.44899    170.751        0.0083        -0.018      13

VASP's OSZICAR for Al4Hg3O8, on the final 11×9×2 k-mesh:
       N       E                     dE             d eps       ncg     rms          rms(c)
DAV:   1    -0.254557712432E+03   -0.25456E+03   -0.32840E+00 21040   0.148E+01    0.346E+00
DAV:   2    -0.254495176711E+03    0.62536E-01   -0.36692E-01 25536   0.692E+00    0.253E+00
DAV:   3    -0.254480828337E+03    0.14348E-01   -0.62120E-02 26296   0.262E+00    0.163E+00
DAV:   4    -0.254479111835E+03    0.17165E-02   -0.20644E-02 24128   0.150E+00    0.313E-01
DAV:   5    -0.254479573790E+03   -0.46196E-03   -0.88026E-03 23968   0.906E-01    0.434E-01
DAV:   6    -0.254479619397E+03   -0.45607E-04   -0.47765E-04 24760   0.157E-01    0.463E-01
DAV:   7    -0.254479698606E+03   -0.79209E-04   -0.26969E-04 25520   0.195E-01    0.576E-01
DAV:   8    -0.254479911988E+03   -0.21338E-03   -0.17154E-03 27608   0.580E-01    0.240E-01
DAV:   9    -0.254480249952E+03   -0.33796E-03   -0.80301E-04 24504   0.225E-01    0.494E-01
DAV:  10    -0.254480061923E+03    0.18803E-03   -0.16349E-04 22224   0.154E-01    0.413E-01
DAV:  11    -0.254479922786E+03    0.13914E-03   -0.11497E-04 22528   0.971E-02    0.292E-01
DAV:  12    -0.254479786331E+03    0.13645E-03   -0.13603E-04 22488   0.129E-01    0.120E-01
DAV:  13    -0.254479720314E+03    0.66017E-04   -0.15345E-04 23248   0.124E-01    0.138E-02
DAV:  14    -0.254479730054E+03   -0.97396E-05   -0.15502E-05 16016   0.403E-02    0.258E-02
DAV:  15    -0.254479733233E+03   -0.31794E-05   -0.31860E-06 10680   0.132E-02
   1 F= -.25447973E+03 E0= -.25447973E+03  d E =-.435647E-06

YScHgO4, as DFT relaxed it:
P-1; a 5.689, b 6.697, c 10.808, α 72.1, β 89.8, γ 88.7
Y 2i 0.987 0.451 0.844
Y 2i 0.513 0.198 0.341
Sc 2i 0.017 0.041 0.155
Sc 2i 0.482 0.300 0.653
Hg 2i 0.004 0.748 0.492
Hg 2i 0.505 0.239 0.001
O 2i 0.655 0.490 0.735
O 2i 0.838 0.246 0.227
O 2i 0.311 0.968 0.274
O 2i 0.183 0.225 0.767
O 2i 0.824 0.132 0.971
O 2i 0.683 0.883 0.464
O 2i 0.319 0.605 0.531
O 2i 0.189 0.342 0.040
Y has 6 O at 2.19–2.40 Å; Sc has 6 O at 2.03–2.26 Å; Hg has 2 O at 2.00 Å.

The relaxation of YScHgO4 on the coarser k-mesh, printed by the script:
step   energy/eV  volume/Å³  force/(eV/Å)  pressure/GPa  cycles
   1  -502.99886    390.038        0.1526         0.856      10
   2  -503.01534    391.604        0.0265         0.045      12

VASP's OSZICAR for YScHgO4, on the final 4×4×3 k-mesh:
       N       E                     dE             d eps       ncg     rms          rms(c)
DAV:   1    -0.503232974913E+03   -0.50323E+03   -0.68805E+00 13856   0.168E+01    0.383E+00
DAV:   2    -0.503024904708E+03    0.20807E+00   -0.10468E+00 15416   0.910E+00    0.139E+00
DAV:   3    -0.503028170810E+03   -0.32661E-02   -0.19633E-01 16480   0.248E+00    0.112E+00
DAV:   4    -0.503027634919E+03    0.53589E-03   -0.35218E-02 16288   0.122E+00    0.480E-01
DAV:   5    -0.503026665829E+03    0.96909E-03   -0.73889E-03 15680   0.511E-01    0.242E-01
DAV:   6    -0.503026832303E+03   -0.16647E-03   -0.14692E-03 16064   0.272E-01    0.110E-01
DAV:   7    -0.503026828786E+03    0.35172E-05   -0.17125E-04 14688   0.106E-01    0.375E-02
DAV:   8    -0.503026828692E+03    0.93525E-07   -0.10633E-04 12712   0.602E-02    0.136E-02
DAV:   9    -0.503026828891E+03   -0.19866E-06   -0.85020E-06  7280   0.401E-02
   1 F= -.50302683E+03 E0= -.50302683E+03  d E =-.309424E-72

Y2HgO4, as DFT relaxed it:
C2/m; a 13.521, b 3.594, c 10.040, α 90.0, β 122.6, γ 90.0
Y 4i 0.881 0.500 0.039
Y 4i 0.339 0.500 0.699
Hg 4i 0.113 0.000 0.661
O 4i 0.266 0.500 0.886
O 4i 0.201 0.000 0.554
O 4i 0.965 0.000 0.219
O 4i 0.417 0.000 0.847
Y has 7 O at 2.20–2.55 Å; Hg has 2 O at 1.99 Å.

The relaxation of Y2HgO4 on the coarser k-mesh, printed by the script:
step   energy/eV  volume/Å³  force/(eV/Å)  pressure/GPa  cycles
   1  -265.07644    208.141        0.1417        -1.517       8
   2  -265.09123    205.506        0.0183         0.076      12

VASP's OSZICAR for Y2HgO4, on the final 7×4×3 k-mesh:
       N       E                     dE             d eps       ncg     rms          rms(c)
DAV:   1    -0.265139528585E+03   -0.26514E+03   -0.30411E+00  9304   0.141E+01    0.233E+00
DAV:   2    -0.265092844647E+03    0.46684E-01   -0.26017E-01 11560   0.380E+00    0.109E+00
DAV:   3    -0.265091942670E+03    0.90198E-03   -0.29914E-02 10688   0.103E+00    0.820E-01
DAV:   4    -0.265092229011E+03   -0.28634E-03   -0.74077E-03 11760   0.671E-01    0.219E-01
DAV:   5    -0.265091790938E+03    0.43807E-03   -0.19403E-03 10704   0.285E-01    0.742E-02
DAV:   6    -0.265091820615E+03   -0.29677E-04   -0.27671E-04 10616   0.965E-02    0.384E-02
DAV:   7    -0.265091822728E+03   -0.21132E-05   -0.29494E-05  9624   0.342E-02
   1 F= -.26509182E+03 E0= -.26509182E+03  d E =-.451847E-39

HgO, as DFT relaxed it:
Pnma; a 6.643, b 5.510, c 3.526, α 90.0, β 90.0, γ 90.0
Hg 4c 0.615 0.750 0.749
O 4c 0.864 0.750 0.085
Hg has 2 O at 2.03–2.04 Å.

The relaxation of HgO on the coarser k-mesh, printed by the script:
step   energy/eV  volume/Å³  force/(eV/Å)  pressure/GPa  cycles
   1  -221.35669    133.957        0.0763        -1.792       9
   2  -221.37649    131.292        0.0732        -1.032      11
   3  -221.39059    128.233        0.0065         0.202      13
   4  -221.39096    128.588        0.0019         0.152      13
   5  -221.39083    129.062        0.0023        -0.042      12

VASP's OSZICAR for HgO, on the final 7×4×4 k-mesh:
       N       E                     dE             d eps       ncg     rms          rms(c)
DAV:   1    -0.221415066699E+03   -0.22142E+03   -0.15884E+00  6824   0.135E+01    0.219E+00
DAV:   2    -0.221392512929E+03    0.22554E-01   -0.14449E-01  8128   0.366E+00    0.125E+00
DAV:   3    -0.221391704598E+03    0.80833E-03   -0.10939E-02  7768   0.140E+00    0.513E-01
DAV:   4    -0.221391571846E+03    0.13275E-03   -0.11739E-03  7304   0.272E-01    0.102E-01
DAV:   5    -0.221391577751E+03   -0.59047E-05   -0.22545E-04  7704   0.161E-01    0.442E-02
DAV:   6    -0.221391578755E+03   -0.10036E-05   -0.20376E-05  5808   0.563E-02
   1 F= -.22139158E+03 E0= -.22139158E+03  d E =-.292883-116

Y2O3, as DFT relaxed it:
Ia-3; a 10.588, b 10.588, c 10.588, α 90.0, β 90.0, γ 90.0
Y 24d 0.250 0.218 0.500
Y 8a 0.000 0.000 0.500
O 48e 0.402 0.359 0.870
Y has 6 O at 2.24–2.33 Å.

The relaxation of Y2O3 on the coarser k-mesh, printed by the script:
step   energy/eV  volume/Å³  force/(eV/Å)  pressure/GPa  cycles
   1  -616.44418    597.263        0.0332        -0.907       9
   2  -616.45458    593.536         0.003         0.051      12

VASP's OSZICAR for Y2O3, on the final 3×3×3 k-mesh:
       N       E                     dE             d eps       ncg     rms          rms(c)
DAV:   1    -0.616448539881E+03   -0.61645E+03   -0.84594E+00  2016   0.150E+01    0.212E+00
DAV:   2    -0.616458746106E+03   -0.10206E-01   -0.33762E-01  2504   0.202E+00    0.140E+00
DAV:   3    -0.616455932794E+03    0.28133E-02   -0.64792E-02  2344   0.772E-01    0.119E+00
DAV:   4    -0.616455476060E+03    0.45673E-03   -0.78230E-03  2424   0.336E-01    0.768E-01
DAV:   5    -0.616455606528E+03   -0.13047E-03   -0.84654E-03  2648   0.387E-01    0.243E-01
DAV:   6    -0.616455427039E+03    0.17949E-03   -0.80068E-04  2336   0.106E-01    0.813E-02
DAV:   7    -0.616455415706E+03    0.11333E-04   -0.10052E-04  2160   0.347E-02
   1 F= -.61645542E+03 E0= -.61645542E+03  d E =-.531069E-42

The lowest states of the two searches for Sc2HgO4, in the potential:
group  atoms  Å³/atom  meV/atom
P21/c     14    14.55       0.0
P21/c     14    14.55       0.0
P-1       28    14.28       1.0
C2/m       7    13.99       1.5
C2/m       7    13.99       1.5
Pc        42    12.70      11.9
P1        42    12.70      11.9
P21/c     14    12.69      12.4
P21/c     14    12.69      12.4
P21/c     42    12.69      12.6
P21/c     42    12.69      12.6
P21/c     14    12.71      12.7

The lowest of them:
P21/c; a 8.040, b 4.013, c 6.448, α 90.0, β 101.6, γ 90.0
Sc 4e 0.121 0.250 0.155
Hg 2b 0.500 0.500 0.500
O 4e 0.057 0.750 0.139
O 4e 0.705 0.725 0.051
Sc has 6 O at 2.07–2.14 Å; Hg has 2 O at 1.96 Å.

The lowest states of the two searches for Y2HgO4, in the potential:
group  atoms  Å³/atom  meV/atom
C2/m      14    14.60       0.0
C2/m      14    14.60       0.0
C2/m      14    15.60       8.8
C2/m      14    15.60       8.8
C2/m       7    15.64       8.8
C2/m       7    15.56       8.8
C2/m       7    15.50       8.8
C2/m       7    15.47       8.8
P-1       14    14.16      13.5
P-1       14    14.16      13.5
P-1       28    15.22      15.2
C2/c      14    14.95      21.4

The lowest of them:
C2/m; a 13.482, b 3.595, c 9.992, α 90.0, β 122.5, γ 90.0
Y 4i 0.881 0.500 0.539
Y 4i 0.840 0.000 0.199
Hg 4i 0.614 0.500 0.162
O 4i 0.765 0.000 0.385
O 4i 0.702 0.500 0.055
O 4i 0.964 0.000 0.718
O 4i 0.918 0.500 0.347
Y has 7 O at 2.20–2.54 Å; Hg has 2 O at 1.98 Å.

The lowest states of the two searches for ScAlHgO4, in the potential:
group  atoms  Å³/atom  meV/atom
P-1       28    12.76       0.0
P1        28    12.73       7.5
P1        28    12.73       8.0
P-1       28    12.21       8.8
P-1       28    12.21      10.2
P-1       28    12.25      10.3
P-1       28    12.19      11.0
P-1       28    12.19      11.0
P-1       28    12.67      11.6
P-1       28    12.22      11.8
P-1       28    12.20      12.6
P-1       28    12.19      12.7

The lowest of them:
P-1; a 7.189, b 7.215, c 8.676, α 95.1, β 112.5, γ 115.6
Sc 2i 0.735 0.884 0.368
Sc 2i 0.527 0.861 0.632
Al 2i 0.003 0.645 0.397
Al 2i 0.756 0.596 0.602
Hg 2i 0.761 0.254 0.034
Hg 2i 0.222 0.270 0.001
O 2i 0.771 0.675 0.214
O 2i 0.959 0.520 0.758
O 2i 0.221 0.580 0.568
O 2i 0.029 0.180 0.440
O 2i 0.480 0.349 0.562
O 2i 0.268 0.907 0.443
O 2i 0.510 0.963 0.186
O 2i 0.781 0.792 0.784
Sc has 6 O at 2.05–2.14 Å; Al has 6 O at 1.88–1.97 Å; Hg has 2 O at 1.96–1.97 Å.

The lowest states of the two searches for YAlHgO4, in the potential:
group    atoms  Å³/atom  meV/atom
P212121     28    13.24       0.0
P212121     28    13.24       0.0
P21/c       56    13.25       1.3
P21/c       56    13.29       3.1
Pca21       56    13.28       3.1
Pca21       56    13.28       3.1
P1          21    13.06      14.0
P1          56    13.41      15.2
C2/c        14    13.39      15.2
Cmcm        14    13.19      27.3
P1          56    13.23      36.8
P21/m       14    13.77      36.9

The lowest of them:
P212121; a 5.668, b 6.424, c 10.178, α 90.0, β 90.0, γ 90.0
Y 4a 0.984 0.651 0.666
Al 4a 0.507 0.912 0.646
Hg 4a 0.488 0.891 0.964
O 4a 0.256 0.096 0.232
O 4a 0.505 0.584 0.990
O 4a 0.759 0.924 0.743
O 4a 0.420 0.198 0.959
Y has 7 O at 2.26–2.64 Å; Al has 4 O at 1.73–1.79 Å; Hg has 2 O at 1.99–2.01 Å.

The lowest states of the two searches for YScHgO4, in the potential:
group  atoms  Å³/atom  meV/atom
P-1       28    13.93       0.0
P-1       28    13.88       1.1
P21       28    13.94       1.3
P21       28    13.90       1.5
P1        28    13.93       1.6
P21/c     28    13.89       2.0
P21       28    13.87       2.2
P21       28    13.87       2.2
P-1       28    13.88       2.8
P-1       28    13.88       2.8
P-1       28    13.94       3.5
P1        28    13.91       4.8

The lowest of them:
P-1; a 5.669, b 6.684, c 10.819, α 72.1, β 89.8, γ 88.8
Y 2i 0.985 0.451 0.844
Y 2i 0.515 0.198 0.342
Sc 2i 0.019 0.041 0.154
Sc 2i 0.481 0.301 0.652
Hg 2i 0.005 0.750 0.490
Hg 2i 0.504 0.240 0.000
O 2i 0.654 0.491 0.735
O 2i 0.837 0.247 0.226
O 2i 0.312 0.969 0.274
O 2i 0.181 0.226 0.767
O 2i 0.822 0.132 0.971
O 2i 0.684 0.883 0.464
O 2i 0.318 0.604 0.531
O 2i 0.190 0.343 0.039
Y has 6 O at 2.18–2.39 Å; Sc has 6 O at 2.03–2.25 Å; Hg has 2 O at 1.99 Å.

The lowest states of the two searches for Al4HgO7, in the potential:
group  atoms  Å³/atom  meV/atom
P-1       48    10.86       0.0
P-1       48    10.86       0.0
Pbam      24     9.86       8.1
Pbam      24     9.86       8.1
Cc        24    12.22       9.5
Cc        24    12.22       9.5
P-1       48    10.80      10.8
P-1       48    10.80      10.8
C2/c      24    12.24      12.6
C2/c      24    12.24      12.6
Cm        12    10.46      14.6
Cm        12    10.46      14.6

The lowest of them:
P-1; a 8.368, b 8.535, c 8.624, α 108.8, β 98.5, γ 110.6
Al 2i 0.280 0.844 0.740
Al 2i 0.735 0.495 0.269
Al 2i 0.353 0.165 0.098
Al 2i 0.351 0.803 0.094
Al 1g 0.000 0.500 0.500
Al 2i 0.730 0.840 0.286
Al 2i 0.878 0.171 0.631
Al 2i 0.881 0.819 0.625
Al 1e 0.500 0.500 0.000
Hg 2i 0.616 0.375 0.604
Hg 2i 0.034 0.252 0.022
O 2i 0.684 0.063 0.018
O 2i 0.323 0.272 0.959
O 2i 0.175 0.172 0.182
O 2i 0.668 0.411 0.033
O 2i 0.557 0.933 0.253
O 2i 0.441 0.732 0.744
O 2i 0.890 0.382 0.274
O 2i 0.225 0.070 0.465
O 2i 0.802 0.283 0.516
O 2i 0.840 0.244 0.833
O 2i 0.187 0.415 0.490
O 2i 0.112 0.936 0.693
O 2i 0.891 0.738 0.310
O 2i 0.442 0.401 0.746
Al has 4 or 6 O at 1.73–2.07 Å; Hg has 2 or 3 O at 2.06–2.41 Å.

The lowest states of the two searches for Al2Hg2O5, in the potential:
group  atoms  Å³/atom  meV/atom
C2/c      18    11.87       0.0
C2/c      18    11.87       0.1
Cc        18    12.10      25.3
Cc        18    12.11      25.3
P21       18    12.37      26.7
P1        18    12.36      27.0
P1        18    12.36      27.0
P21       18    12.38      27.1
P1        18    11.96      27.9
P1        18    11.96      28.0
Pc        18    11.48      39.6
C2         9    11.89      46.0

The lowest of them:
C2/c; a 20.200, b 3.677, c 5.755, α 90.0, β 91.3, γ 90.0
Al 8f 0.291 0.503 0.628
Hg 8f 0.426 0.833 0.338
O 4e 0.000 0.326 0.750
O 8f 0.148 0.984 0.116
O 8f 0.274 0.998 0.127
Al has 6 O at 1.87–1.95 Å; Hg has 2 O at 1.99–2.03 Å.

The lowest states of the two searches for Al4Hg3O8, in the potential:
group  atoms  Å³/atom  meV/atom
C2/m      15    11.33       0.0
C2/m      15    11.33       0.0
P-1       30    11.58       0.8
Cc        30    11.37      31.5
P1        30    11.71      38.8
C2        30    12.04      40.6
P1        45    11.69      44.3
Cc        30    11.85      44.5
P1        30    11.57      48.9
P-1       15    12.15      49.1
P1        60    12.10      52.5
P-1       60    11.69      53.7

The lowest of them:
C2/m; a 32.307, b 2.891, c 3.654, α 90.0, β 95.5, γ 90.0
Al 4i 0.136 0.500 0.480
Al 4i 0.084 0.000 0.936
Hg 2d 0.000 0.500 0.500
Hg 4i 0.284 0.500 0.905
O 4i 0.174 0.000 0.515
O 4i 0.125 0.500 0.971
O 4i 0.454 0.000 0.092
O 4i 0.406 0.500 0.556
Al has 6 O at 1.86–1.97 Å; Hg has 2 O at 2.00–2.41 Å.

The lowest states of the two searches for ScAlHg2O4, in the potential:
group  atoms  Å³/atom  meV/atom
P-1       32    13.93       0.0
P-1       32    13.94       0.6
P-1       32    13.96       0.9
P-1       64    14.00       1.1
P1        32    13.90       3.0
P1        32    13.98       4.4
P-1       32    13.26       5.8
P-1       32    13.19       5.8
P-1       32    13.15       6.1
P-1       32    13.20      11.1
P-1       32    13.36      11.3
P-1       32    13.15      11.7

The lowest of them:
P-1; a 7.202, b 7.222, c 9.709, α 93.6, β 98.3, γ 115.7
Sc 2i 0.527 0.168 0.395
Sc 2i 0.215 0.091 0.605
Al 2i 0.955 0.331 0.583
Al 2i 0.283 0.424 0.416
Hg 2i 0.984 0.916 0.112
Hg 2i 0.903 0.359 0.129
Hg 2i 0.548 0.576 0.888
Hg 2i 0.629 0.180 0.906
O 2i 0.193 0.565 0.556
O 2i 0.290 0.919 0.453
O 2i 0.052 0.192 0.449
O 2i 0.457 0.338 0.551
O 2i 0.337 0.269 0.272
O 2i 0.142 0.533 0.292
O 2i 0.110 0.258 0.730
O 2i 0.382 0.989 0.750
Sc has 6 O at 2.05–2.14 Å; Al has 6 O at 1.86–1.99 Å; Hg has 1 O at 2.03–2.05 Å.

The lowest states of the two searches for YAlHg2O4, in the potential:
group  atoms  Å³/atom  meV/atom
P-1       16    15.19       0.0
P-1       16    15.19       0.0
P1        32    15.26       4.2
C2        16    15.32       8.3
C2        16    15.32       8.3
P-1       32    15.26      14.8
P21       16    14.74      15.5
P1        32    15.31      21.3
P21       16    14.03      22.7
P1        16    14.48      27.4
P1        16    14.51      34.3
P1        32    14.60      36.0

The lowest of them:
P-1; a 3.374, b 7.759, c 9.492, α 82.8, β 80.5, γ 89.6
Y 2i 0.333 0.517 0.328
Al 2i 0.252 0.854 0.490
Hg 2i 0.118 0.713 0.992
Hg 2i 0.426 0.977 0.826
O 2i 0.334 0.807 0.305
O 2i 0.279 0.103 0.441
O 2i 0.224 0.621 0.552
O 2i 0.090 0.478 0.838
Y has 6 O at 2.23–2.34 Å; Al has 5 O at 1.81–1.93 Å; Hg has 1 or 2 O at 2.04–2.48 Å.

The lowest states of the two searches for YScHg2O4, in the potential:
group  atoms  Å³/atom  meV/atom
P-1       32    16.99       0.0
P-1       32    17.03       0.3
P-1       32    17.17       0.4
P-1       32    17.00       0.7
P-1       32    17.03       0.7
P-1       32    17.05       1.2
P-1       32    17.19       1.3
P1        32    17.04       2.1
P1        32    17.02       4.4
P-1       32    17.07       4.6
P-1       32    16.49       4.6
P-1       32    16.48       4.6

The lowest of them:
P-1; a 7.872, b 7.883, c 10.057, α 93.1, β 99.0, γ 117.0
Y 2i 0.477 0.335 0.114
Y 2i 0.781 0.409 0.886
Sc 2i 0.281 0.922 0.907
Sc 2i 0.043 0.170 0.908
Hg 2i 0.445 0.917 0.601
Hg 2i 0.369 0.320 0.588
Hg 2i 0.094 0.133 0.384
Hg 2i 0.972 0.410 0.602
O 2i 0.452 0.830 0.044
O 2i 0.296 0.425 0.962
O 2i 0.197 0.068 0.050
O 2i 0.659 0.230 0.247
O 2i 0.867 0.972 0.230
O 2i 0.400 0.503 0.263
O 2i 0.949 0.313 0.045
O 2i 0.111 0.748 0.246
Y has 6 O at 2.20–2.29 Å; Sc has 6 O at 2.05–2.16 Å; Hg has 1 O at 2.02–2.03 Å.

The lowest states of the two searches for ScAl3Hg2O8, in the potential:
group  atoms  Å³/atom  meV/atom
P-1       28    11.97       0.0
P1        28    11.97       2.0
P-1       28    11.44       4.5
P-1       28    11.41       4.6
P-1       28    11.41       4.6
P-1       28    11.41       5.1
P-1       28    11.43      13.7
P21/m     28    11.50      15.3
P21/m     28    11.50      15.7
P2/m      28    11.54      16.4
P2/m      28    11.54      16.6
P21/m     28    11.49      16.8

The lowest of them:
P-1; a 7.008, b 7.017, c 8.520, α 95.1, β 112.4, γ 115.0
Sc 2i 0.230 0.891 0.366
Al 2i 0.747 0.400 0.398
Al 2i 0.500 0.359 0.612
Al 2i 0.990 0.149 0.390
Hg 2i 0.265 0.238 0.016
Hg 2i 0.250 0.729 0.983
O 2i 0.751 0.202 0.235
O 2i 0.463 0.530 0.769
O 2i 0.220 0.092 0.564
O 2i 0.014 0.657 0.436
O 2i 0.272 0.410 0.433
O 2i 0.005 0.990 0.204
O 2i 0.258 0.671 0.206
O 2i 0.530 0.183 0.445
Sc has 6 O at 2.03–2.14 Å; Al has 6 O at 1.85–1.96 Å; Hg has 2 O at 1.96 Å.
